# The removal of an element for S24: Zn4HI7

Its self-consistent runs, the preliminary ones and those for corrections included. Energies and band edges depend on the cutoff and k-points, and different programs and functionals share no zero
| Program | Functional | Cutoff (eV) | Cell | Å³/atom | k-points | Energy (eV) | Pressure (GPa) | Largest force (eV/Å) |
| --- | --- | --- | --- | --- | --- | --- | --- | --- |
| VASP | r2scan+rvv10 (spin) | 500 | Zn8I14 | 41.480 | 4 | −420.13275 |  | 0.5008 |
| VASP | r2scan+rvv10 (spin) | 600 | Zn8I14 | 39.129 | 6 | −420.32975 | 0.006 | 0.0023 |
| VASP | r2scan+rvv10 (spin) | 600 | Zn8I14 | 39.129 | 14 | −420.33007 | 0.019 | 0.0118 |
| VASP | r2scan+rvv10 (spin) | 500 | Zn8I14 | 39.088 | 4 | −419.80465 |  | 0.4915 |
| VASP | r2scan+rvv10 (spin) | 600 | Zn8I14 | 38.986 | 4 | −420.32479 | 0.056 | 0.0184 |
| VASP | r2scan+rvv10 (spin) | 600 | Zn8I14 | 39.147 | 4 | −420.32736 | −0.002 | 0.0123 |
| VASP | r2scan+rvv10 (spin) | 600 | Zn8I14 | 39.147 | 14 | −420.33008 | −0.007 | 0.0123 |
| VASP | r2scan+rvv10 | 500 | Zn8I14 | 39.129 | 6 | −419.87146 |  | 0.1734 |
| VASP | r2scan+rvv10 (spin) | 500 | Zn8I14 | 39.129 | 6 | −420.32003 |  | 0.0130 |
| VASP | r2scan+rvv10 (spin) | 600 | Zn8I14 | 39.121 | 12 | −420.33024 | 0.003 | 0.0096 |
| VASP | r2scan+rvv10 | 600 | Zn8I14 | 38.974 | 8 | −419.88369 | −0.008 | 0.0039 |
| VASP | r2scan+rvv10 | 600 | Zn8I14 | 38.950 | 12 | −419.88371 | 0.005 | 0.0010 |
| VASP | r2scan+rvv10 | 600 | Zn8I14 | 39.074 | 22 | −419.88489 | 0.004 | 0.0013 |
| VASP | r2scan+rvv10 (spin) | 500 | Zn16I32 | 40.875 | 3 | −946.56998 |  | 0.0246 |
| VASP | r2scan+rvv10 | 600 | Zn16I32 | 37.110 | 3 | −947.02758 | 0.010 | 0.0021 |
| VASP | r2scan+rvv10 | 600 | Zn16I32 | 37.110 | 5 | −947.13273 | −0.063 | 0.0105 |
| VASP | r2scan+rvv10 (spin) | 600 | Zn8I14 | 39.121 | 12 | −420.33027 | 0.003 | 0.0090 |
